# Searches of neighbouring compositions: CsNa5O3

DFT here is VASP in r²SCAN+rVV10. “The potential” is a learned interatomic potential.

CsNa7O4, as DFT relaxed it:
P21; a 3.876, b 3.875, c 24.431, α 90.0, β 90.0, γ 90.0
Cs 2a 0.249 0.026 0.557
Na 2a 0.748 0.027 0.888
Na 2a 0.752 0.027 0.112
Na 2a 0.250 0.528 0.000
Na 2a 0.753 0.028 0.223
Na 2a 0.254 0.528 0.223
Na 2a 0.753 0.028 0.335
Na 2a 0.747 0.028 0.665
O 2a 0.751 0.527 0.056
O 2a 0.253 0.027 0.168
O 2a 0.747 0.528 0.611
O 2a 0.247 0.028 0.721
Cs has 4 O at 3.03–3.05 Å; Na has 4 O at 2.35–2.37 Å.

The relaxation of CsNa7O4 on the coarser k-mesh, printed by the script:
step   energy/eV  volume/Å³  force/(eV/Å)  pressure/GPa  cycles
   1  -177.60681    372.088        0.1076        -0.627      12
   2  -177.61688    364.696         0.089         0.321      12
   3  -177.62048    366.965        0.0172         0.052      32

VASP's OSZICAR for CsNa7O4, on the final 6×6×1 k-mesh:
       N       E                     dE             d eps       ncg     rms          rms(c)
DAV:   1    -0.177723607892E+03   -0.17772E+03   -0.43108E+00  4280   0.156E+01    0.415E+00
DAV:   2    -0.177677172706E+03    0.46435E-01   -0.62061E-01  4624   0.533E+00    0.289E+00
DAV:   3    -0.177654319225E+03    0.22853E-01   -0.82283E-02  4904   0.220E+00    0.725E-01
DAV:   4    -0.177649167484E+03    0.51517E-02   -0.13248E-02  5104   0.778E-01    0.527E-01
DAV:   5    -0.177649396327E+03   -0.22884E-03   -0.32453E-03  4448   0.342E-01    0.487E-01
DAV:   6    -0.177649866240E+03   -0.46991E-03   -0.30325E-04  4936   0.365E-01    0.755E-01
DAV:   7    -0.177648006653E+03    0.18596E-02   -0.21976E-03  4992   0.123E+00    0.299E-01
DAV:   8    -0.177647913591E+03    0.93062E-04   -0.74417E-04  4400   0.186E-01    0.187E-01
DAV:   9    -0.177647825193E+03    0.88398E-04   -0.10946E-04  5680   0.102E-01    0.954E-02
DAV:  10    -0.177647813372E+03    0.11821E-04   -0.51874E-05  4032   0.638E-02    0.109E-01
DAV:  11    -0.177647767217E+03    0.46155E-04   -0.61532E-05  4688   0.145E-01    0.112E-02
DAV:  12    -0.177647771753E+03   -0.45361E-05   -0.13456E-05  2720   0.262E-02
   1 F= -.17764777E+03 E0= -.17764777E+03  d E =-.218086E-19

CsNa9O5, as DFT relaxed it:
P-3m1; a 3.883, b 3.883, c 35.216, α 90.0, β 90.0, γ 120.0
Cs 2d 0.667 0.333 0.552
Na 2c 0.000 0.000 0.067
Na 2d 0.667 0.333 0.380
Na 2d 0.333 0.667 0.291
Na 2c 0.000 0.000 0.335
Na 2c 0.000 0.000 0.201
Na 2d 0.667 0.333 0.246
Na 2d 0.667 0.333 0.112
Na 2d 0.333 0.667 0.156
Na 2d 0.333 0.667 0.022
O 2c 0.000 0.000 0.598
O 2d 0.667 0.333 0.313
O 2d 0.333 0.667 0.223
O 2c 0.000 0.000 0.134
O 2d 0.667 0.333 0.045
Cs has 3 O at 2.77 Å; Na has 4 O at 2.36–2.38 Å.

The relaxation of CsNa9O5 on the coarser k-mesh, printed by the script:
step   energy/eV  volume/Å³  force/(eV/Å)  pressure/GPa  cycles
   1  -210.59579    466.507        0.1262        -0.594      15
   2  -210.60625    457.238        0.1522         0.241      12
   3  -210.61586     459.82        0.0311         0.106      14

VASP's OSZICAR for CsNa9O5, on the final 7×7×1 k-mesh:
       N       E                     dE             d eps       ncg     rms          rms(c)
DAV:   1    -0.210723339682E+03   -0.21072E+03   -0.48253E+00  2576   0.146E+01    0.546E+00
DAV:   2    -0.210658094334E+03    0.65245E-01   -0.67431E-01  2912   0.514E+00    0.398E+00
DAV:   3    -0.210633759687E+03    0.24335E-01   -0.14244E-01  2968   0.309E+00    0.487E-01
DAV:   4    -0.210629212684E+03    0.45470E-02   -0.21937E-02  3160   0.121E+00    0.104E+00
DAV:   5    -0.210629552177E+03   -0.33949E-03   -0.40926E-03  2768   0.308E-01    0.104E+00
DAV:   6    -0.210630243252E+03   -0.69108E-03   -0.30307E-03  3480   0.579E-01    0.135E+00
DAV:   7    -0.210629560535E+03    0.68272E-03   -0.94054E-04  2888   0.478E-01    0.707E-01
DAV:   8    -0.210628925282E+03    0.63525E-03   -0.98084E-03  3208   0.182E+00    0.191E+00
DAV:   9    -0.210627577687E+03    0.13476E-02   -0.34190E-03  2856   0.550E-01    0.889E-01
DAV:  10    -0.210627277926E+03    0.29976E-03   -0.94701E-04  3120   0.187E-01    0.491E-01
DAV:  11    -0.210627367810E+03   -0.89884E-04   -0.14431E-04  2864   0.730E-02    0.495E-01
DAV:  12    -0.210627248237E+03    0.11957E-03   -0.29610E-04  3104   0.273E-01    0.135E-01
DAV:  13    -0.210627276847E+03   -0.28610E-04   -0.15780E-04  3024   0.123E-01    0.400E-02
DAV:  14    -0.210627287753E+03   -0.10906E-04   -0.55478E-05  2128   0.372E-02    0.752E-02
DAV:  15    -0.210627278459E+03    0.92934E-05   -0.25670E-06  1504   0.187E-02    0.834E-02
DAV:  16    -0.210627261234E+03    0.17225E-04   -0.90465E-07  1544   0.246E-02    0.592E-02
DAV:  17    -0.210627244288E+03    0.16946E-04   -0.93328E-06  1608   0.362E-02    0.565E-03
DAV:  18    -0.210627241314E+03    0.29736E-05   -0.48184E-06  1392   0.117E-02
   1 F= -.21062724E+03 E0= -.21062724E+03  d E =-.153008E-22

Cs2Na8O5, as DFT relaxed it:
Pmn21; a 3.881, b 32.519, c 3.881, α 90.0, β 90.0, γ 90.0
Cs 2a 0.500 0.081 0.998
Cs 2a 0.000 0.168 0.498
Na 2a 0.500 0.500 0.499
Na 2a 0.000 0.584 0.000
Na 2a 0.500 0.584 0.500
Na 2a 0.500 0.668 0.499
Na 2a 0.000 0.668 0.999
Na 2a 0.000 0.000 0.000
Na 2a 0.000 0.249 0.999
Na 2a 0.500 0.249 0.500
O 2a 0.000 0.458 0.499
O 2a 0.000 0.626 0.499
O 2a 0.500 0.710 0.999
O 2a 0.500 0.960 0.999
O 2a 0.500 0.208 0.999
Cs has 4 O at 3.04–3.05 Å; Na has 4 O at 2.34–2.37 Å.

The relaxation of Cs2Na8O5 on the coarser k-mesh, printed by the script:
step   energy/eV  volume/Å³  force/(eV/Å)  pressure/GPa  cycles
   1   -255.9983    494.854        0.1169        -0.537      19
   2  -256.00438    485.022        0.1347         0.342      13
   3  -256.01463    488.715        0.0699         0.101      19
   4  -256.01664    490.224        0.0257        -0.017      24
   5  -256.01751    489.783        0.0142         0.048      13

VASP's OSZICAR for Cs2Na8O5, on the final 6×6×1 k-mesh:
       N       E                     dE             d eps       ncg     rms          rms(c)
DAV:   1    -0.256218270444E+03   -0.25622E+03   -0.53435E+00  5136   0.140E+01    0.638E+00
DAV:   2    -0.256078214269E+03    0.14006E+00   -0.77240E-01  5816   0.543E+00    0.406E+00
DAV:   3    -0.256051412773E+03    0.26801E-01   -0.13559E-01  6192   0.241E+00    0.813E-01
DAV:   4    -0.256046607169E+03    0.48056E-02   -0.18107E-02  6536   0.725E-01    0.651E-01
DAV:   5    -0.256046547591E+03    0.59578E-04   -0.21095E-03  5816   0.253E-01    0.443E-01
DAV:   6    -0.256045149773E+03    0.13978E-02   -0.82267E-04  6736   0.472E-01    0.277E-01
DAV:   7    -0.256044756516E+03    0.39326E-03   -0.67342E-04  5920   0.136E-01    0.903E-02
DAV:   8    -0.256044765117E+03   -0.86009E-05   -0.11056E-04  5800   0.560E-02    0.206E-02
DAV:   9    -0.256044738823E+03    0.26294E-04   -0.44775E-06  3536   0.393E-02    0.254E-02
DAV:  10    -0.256044699630E+03    0.39193E-04   -0.68395E-06  3648   0.318E-02    0.111E-02
DAV:  11    -0.256044694834E+03    0.47962E-05   -0.81474E-06  2944   0.162E-02
   1 F= -.25604469E+03 E0= -.25604469E+03  d E =-.247552E-27

CsNa3O2, as DFT relaxed it:
P4/nmm (origin choice 1); a 3.882, b 3.882, c 13.519, α 90.0, β 90.0, γ 90.0
Cs 2c 0.500 0.000 0.397
Na 4f 0.000 0.000 0.799
Na 2a 0.500 0.500 0.000
O 2c 0.500 0.000 0.701
O 2c 0.500 0.000 0.101
Cs has 4 O at 3.04 Å; Na has 4 O at 2.35–2.37 Å.

The relaxation of CsNa3O2 on the coarser k-mesh, printed by the script:
step   energy/eV  volume/Å³  force/(eV/Å)  pressure/GPa  cycles
   1  -111.46046    206.059        0.0999         -0.51      13
   2  -111.46289    201.965        0.0821         0.342      12
   3  -111.46716    203.766        0.0163         0.045      22

VASP's OSZICAR for CsNa3O2, on the final 6×6×2 k-mesh:
       N       E                     dE             d eps       ncg     rms          rms(c)
DAV:   1    -0.111528215797E+03   -0.11153E+03   -0.22021E+00  2784   0.129E+01    0.345E+00
DAV:   2    -0.111483815769E+03    0.44400E-01   -0.22328E-01  3240   0.421E+00    0.222E+00
DAV:   3    -0.111470809465E+03    0.13006E-01   -0.37530E-02  3400   0.194E+00    0.494E-01
DAV:   4    -0.111468558847E+03    0.22506E-02   -0.57983E-03  3552   0.534E-01    0.418E-01
DAV:   5    -0.111468411911E+03    0.14694E-03   -0.75441E-04  3000   0.236E-01    0.231E-01
DAV:   6    -0.111467315365E+03    0.10965E-02   -0.95886E-04  3812   0.421E-01    0.102E-01
DAV:   7    -0.111467425733E+03   -0.11037E-03   -0.32367E-04  2988   0.143E-01    0.265E-02
DAV:   8    -0.111467378429E+03    0.47304E-04   -0.32146E-05  3204   0.683E-02    0.250E-02
DAV:   9    -0.111467363029E+03    0.15400E-04   -0.10814E-05  2700   0.320E-02    0.998E-03
DAV:  10    -0.111467358268E+03    0.47609E-05   -0.41528E-06  1928   0.176E-02    0.518E-03
DAV:  11    -0.111467360010E+03   -0.17416E-05   -0.88475E-07  1480   0.892E-03
   1 F= -.11146736E+03 E0= -.11146736E+03  d E =-.858877E-14

CsNaO, as DFT relaxed it:
P4/nmm (origin choice 1); a 3.901, b 3.901, c 8.086, α 90.0, β 90.0, γ 90.0
Cs 2c 0.500 0.000 0.676
Na 2a 0.000 0.000 0.000
O 2c 0.000 0.500 0.839
Cs has 4 O at 3.06 Å; Na has 4 O at 2.34 Å.

The relaxation of CsNaO on the coarser k-mesh, printed by the script:
step  energy/eV  volume/Å³  force/(eV/Å)  pressure/GPa  cycles
   1  -78.38874    125.021        0.1217        -0.699       9
   2   -78.3909    122.537        0.1075        -0.104      12
   3  -78.39642    122.931        0.0406          0.14      16
   4  -78.39686    123.016         0.011         0.017      17

VASP's OSZICAR for CsNaO, on the final 6×6×3 k-mesh:
       N       E                     dE             d eps       ncg     rms          rms(c)
DAV:   1    -0.784861757453E+02   -0.78486E+02   -0.14373E+00  1500   0.883E+00    0.371E+00
DAV:   2    -0.784037716209E+02    0.82404E-01   -0.28992E-01  2136   0.487E+00    0.199E+00
DAV:   3    -0.783988973635E+02    0.48743E-02   -0.25056E-02  2056   0.159E+00    0.768E-01
DAV:   4    -0.783977609593E+02    0.11364E-02   -0.23400E-03  1848   0.406E-01    0.296E-01
DAV:   5    -0.783976227580E+02    0.13820E-03   -0.72375E-04  2056   0.188E-01    0.186E-01
DAV:   6    -0.783976092532E+02    0.13505E-04   -0.35067E-05  1820   0.582E-02    0.931E-02
DAV:   7    -0.783975947047E+02    0.14548E-04   -0.14853E-05  1844   0.456E-02    0.199E-02
DAV:   8    -0.783975934860E+02    0.12187E-05   -0.18123E-06  1092   0.115E-02
   1 F= -.78397593E+02 E0= -.78397593E+02  d E =-.957146E-17

The lowest states of the two searches for Cs2Na8O5, in the potential:
group  atoms  Å³/atom  meV/atom
Pmn21     30    16.50       0.0
Cm        30    16.50       0.6
Pmm2      30    16.50       0.7
P-1       15    17.26       4.0
P-1       15    17.26       4.1
R-3m      15    17.21       4.1
P-1       15    17.22       4.2
C2/m      15    17.31       4.5
P-1       15    17.29       4.5
P21       30    18.12      26.0
P1        30    18.30      27.1
Pm        30    18.38      27.3

The lowest of them:
Pm; a 3.893, b 3.893, c 32.654, α 90.0, β 90.0, γ 90.0
Cs 1b 0.997 0.500 0.330
Cs 1a 0.498 0.000 0.416
Cs 1b 0.000 0.500 0.083
Cs 1a 0.498 0.000 0.169
Na 1b 0.503 0.500 0.750
Na 1a 0.003 0.000 0.750
Na 1a 0.004 0.000 0.834
Na 1b 0.504 0.500 0.834
Na 1b 0.503 0.500 0.918
Na 1a 0.003 0.000 0.918
Na 1b 0.501 0.500 0.582
Na 1a 0.000 0.000 0.582
Na 1a 0.002 0.000 0.666
Na 1b 0.502 0.500 0.666
Na 1a 0.996 0.000 0.250
Na 1b 0.496 0.500 0.250
Na 1a 0.999 0.000 0.498
Na 1b 0.499 0.500 0.498
Na 1a 0.002 0.000 0.002
Na 1b 0.502 0.500 0.002
O 1a 0.503 0.000 0.708
O 1b 0.003 0.500 0.792
O 1a 0.503 0.000 0.876
O 1b 0.003 0.500 0.960
O 1b 0.001 0.500 0.624
O 1b 0.996 0.500 0.209
O 1a 0.496 0.000 0.290
O 1b 0.999 0.500 0.456
O 1a 0.500 0.000 0.539
O 1a 0.502 0.000 0.043
Cs has 4 O at 3.04–3.05 Å; Na has 4 O at 2.35–2.39 Å.

The lowest states of the two searches for CsNa7O4, in the potential:
group   atoms  Å³/atom  meV/atom
P4/nmm     24    15.50       0.0
P4/nmm     24    15.50       0.0
C2/m       24    15.95       2.3
P-1        48    15.95       3.9
P21/m      24    15.93       3.9
P-1        24    16.91       4.4
C2/m       24    16.95       4.4
P21/c      48    17.08       5.5
P-1        48    17.05       5.5
P2/m       24    16.52      18.0
P-1        24    16.79      19.2
P21/m      48    16.80      19.2

The lowest of them:
P21; a 3.889, b 3.889, c 24.600, α 90.0, β 90.0, γ 90.0
Cs 2a 0.750 0.973 0.557
Na 2a 0.249 0.973 0.888
Na 2a 0.251 0.973 0.112
Na 2a 0.750 0.472 0.000
Na 2a 0.252 0.972 0.223
Na 2a 0.752 0.472 0.223
Na 2a 0.252 0.972 0.334
Na 2a 0.248 0.972 0.666
O 2a 0.251 0.473 0.056
O 2a 0.752 0.973 0.168
O 2a 0.248 0.472 0.611
O 2a 0.748 0.972 0.721
Cs has 4 O at 3.04–3.05 Å; Na has 4 O at 2.37–2.38 Å.

The lowest states of the two searches for CsNa3O2, in the potential:
group   atoms  Å³/atom  meV/atom
P4/nmm     12    17.17       0.0
P4/nmm     12    17.16       0.0
P1         18    19.42      19.0
Pm         18    19.33      19.0
Amm2       18    17.12      25.3
Amm2       18    17.11      25.5
Cm         18    17.23      29.3
P21/c      24    19.55      31.4
P-1        24    19.59      31.5
P-1        24    19.61      31.5
P-1        48    19.61      31.6
P-1        24    19.61      31.6

The lowest of them:
P4/nmm (origin choice 1); a 3.893, b 3.893, c 13.594, α 90.0, β 90.0, γ 90.0
Cs 2c 0.500 0.000 0.397
Na 4f 0.000 0.000 0.799
Na 2a 0.500 0.500 0.000
O 2c 0.500 0.000 0.700
O 2c 0.500 0.000 0.101
Cs has 4 O at 3.05 Å; Na has 4 O at 2.37–2.38 Å.

The lowest states of the two searches for CsNa9O5, in the potential:
group  atoms  Å³/atom  meV/atom
P-3m1     30    15.55       0.0
C2/m      30    15.52       0.1
P-1       30    15.53       0.1
C2/m      30    15.99      12.5
P-1       30    15.99      12.5
P-1       30    16.00      12.5
P-1       30    15.98      12.5
P-1       30    16.22      13.4
P-1       30    16.26      13.4
P-1       30    16.22      13.4
P-1       30    16.23      13.5
P21/m     30    16.20      13.5

The lowest of them:
P-3m1; a 3.903, b 3.903, c 35.360, α 90.0, β 90.0, γ 120.0
Cs 2d 0.667 0.333 0.552
Na 2c 0.000 0.000 0.067
Na 2d 0.667 0.333 0.380
Na 2d 0.333 0.667 0.291
Na 2c 0.000 0.000 0.336
Na 2c 0.000 0.000 0.201
Na 2d 0.667 0.333 0.246
Na 2d 0.667 0.333 0.112
Na 2d 0.333 0.667 0.157
Na 2d 0.333 0.667 0.022
O 2c 0.000 0.000 0.597
O 2d 0.667 0.333 0.313
O 2d 0.333 0.667 0.224
O 2c 0.000 0.000 0.134
O 2d 0.667 0.333 0.045
Cs has 3 O at 2.76 Å; Na has 4 O at 2.37–2.39 Å.

The lowest states of the two searches for CsNa11O6, in the potential:
group  atoms  Å³/atom  meV/atom
P2/m      36    15.64       0.0
P-1       36    15.63       0.0
P-1       36    15.63       0.0
P-1       36    15.79       0.8
P-1       36    15.83       0.8
C2/m      36    15.81       0.8
Amm2      18    14.92      14.2
Cm        36    15.39      21.3
Cm        36    16.14      21.4
Cm        36    15.58      22.0
Cm        36    15.99      23.4
P-1       36    15.06      28.2

The lowest of them:
P2/m; a 6.739, b 3.895, c 21.470, α 90.0, β 92.7, γ 90.0
Cs 2n 0.736 0.500 0.948
Na 2n 0.370 0.500 0.761
Na 2m 0.566 0.000 0.834
Na 2m 0.227 0.000 0.897
Na 2n 0.967 0.500 0.168
Na 2m 0.803 0.000 0.315
Na 2n 0.984 0.500 0.389
Na 2n 0.661 0.500 0.463
Na 2m 0.839 0.000 0.537
Na 2n 0.691 0.500 0.685
Na 2m 0.874 0.000 0.756
Na 2m 0.483 0.000 0.389
O 2n 0.380 0.500 0.871
O 2n 0.967 0.500 0.279
O 2m 0.822 0.000 0.426
O 2n 0.677 0.500 0.574
O 2m 0.897 0.000 0.869
O 2m 0.466 0.000 0.278
Cs has 3 O at 2.84–2.85 Å; Na has 3 or 4 O at 2.28–2.47 Å.

The lowest states of the two searches for CsNaO, in the potential:
group   atoms  Å³/atom  meV/atom
P4/nmm      6    20.48       0.0
P4/nmm      6    20.48       0.0
C2/m       24    21.34       5.1
P1         24    22.36       8.1
P213       12    21.13       9.1
P213       12    21.12       9.1
R-3m        6    22.53      10.4
R-3m        6    22.53      10.4
C2         18    22.43      10.4
R-3m        6    22.38      10.5
P1         24    22.43      10.5
P21/c      12    22.78      20.2

The lowest of them:
P4/nmm (origin choice 1); a 3.915, b 3.915, c 8.016, α 90.0, β 90.0, γ 90.0
Cs 2c 0.000 0.500 0.326
Na 2a 0.000 0.000 0.000
O 2c 0.000 0.500 0.836
Cs has 4 O at 3.06 Å; Na has 4 O at 2.36 Å.
